# Thermal expansion and heat capacity: Na4MnSiPt2Pb4CSeF36, polymorph S80

The nominal charges in Na4MnSiPt2Pb4CSeF36 are Na +1, Mn +4, Si +4, Pt +4, Pb +2, C +4, Se +4 and F -1.

Thermal expansion and heat capacity of polymorph S80, from harmonic phonons in the learned potential
| At 300 K | Value | Error bar | The bar covers |
| --- | --- | --- | --- |
| Volume expansion, first order (10⁻⁶/K) | 74.1 | ±32.7 | supercell, mesh and strain; the two theories |
| Volume expansion, quasi-harmonic over volume (10⁻⁶/K) | 104.8 | ±30.8 | the two theories; the fit's range |
| Grüneisen parameter, αBV/Cv | 0.69 | ±0.31 | supercell, mesh and strain; the two theories |
| Cp (J/(K mol of atoms)) | 20.97 | ±0.24 | supercell, mesh and strain; the expansion's bar |
| Vibrational entropy (J/(K mol of atoms)) | 27.76 | ±0.02 | supercell, mesh and strain |
| Static bulk modulus (GPa) | 22.3 | ±0.1 | supercell, mesh and strain |
| Bulk modulus, quasi-harmonic over volume (GPa) | 17.8 | ±0.2 | the fit's range |
| Cp (J/(g K)) | 0.483 | ±0.006 | supercell, mesh and strain; the expansion's bar |
| Debye temperature of the hot limit, from the mean square frequency (K) | 736 | not calculated | nothing |

Linear expansion of S80 at 300 K, to first order (10⁻⁶/K)
| Run | Along a | Along b | Along c | Least principal value | Middle | Greatest |
| --- | --- | --- | --- | --- | --- | --- |
| Main | 25.8 | 49.3 | 76.7 | −73.3 | 43.3 | 104.1 |
| Repeated with other settings | 14.3 | 54.3 | 82.9 | −67.0 | 44.2 | 108.1 |

Against temperature
| T (K) | Volume expansion, first order (10⁻⁶/K) | Volume expansion, quasi-harmonic over volume (10⁻⁶/K) | Cp, first order (J/(g K)) | Bulk modulus, quasi-harmonic over volume (GPa) |
| --- | --- | --- | --- | --- |
| 100 | 53.4 | 68.2 | 0.263 | 20.8 |
| 200 | 69.0 | 91.1 | 0.406 | 19.3 |
| 300 | 74.1 | 104.8 | 0.483 | 17.8 |

Sources of the error bar on the first-order volume expansion of S80, added in quadrature
| Source | Arithmetic | Change (10⁻⁶/K) |
| --- | --- | --- |
| supercell, mesh and strain | 85.39 − 74.06 | 11.33 |
| the two theories | 104.78 − 74.06 | 30.72 |

Limits and warnings
No bar covers anharmonicity beyond the quasi-harmonic level or the functional's error.
With the force constants interpolated between the supercell's own wave vectors, S80 has imaginary modes down to 0.14i THz, which are left out of any sum that meets them. At q = (−1/19, 2/19, 2/19) in the conventional cell's reciprocal axes, interpolation gives 0.14i THz, and a supercell that holds that wave vector gives 0.20 THz. So that mode is an artefact of the interpolation.
The potential has no spins, so magnetic order, its heat capacity and its coupling to the lattice are left out.
In S80 53% of the rms force at 300 K isn't harmonic, so its values at that temperature and above are rough.
No separate long-range electric term is added to the phonons, so the splitting of longitudinal from transverse optical modes is missing at Γ and rough near it.
Values above room temperature assume that the phase survives.

Wall time and hardware
The relaxation and the phonons at rest, under strain and at each volume, with their tests, in the learned potential, for S80 (50 atoms in the cell): 268 s on one H100 and 20 CPU cores, both shared with up to five other calculations.
